# Excerpts of the DFT runs: Mg5Sn4O2F14

Calculated with VASP (r²SCAN+rVV10).

The nominal charges in Mg5Sn4O2F14 are Mg +2, Sn +2, O -2 and F -1.

VASP, the last line of OSZICAR for every state that had DFT:
polymorph F1, state F1-1, 50 atoms: 1 F= -.49065690E+03 E0= -.49065690E+03  d E =-.741922E-18
    E0 / atoms = -490.65690 / 50 = -9.81314 eV
polymorph F1, state F1-4, 50 atoms: 1 F= -.49055364E+03 E0= -.49055364E+03  d E =-.140241E-12
    E0 / atoms = -490.55364 / 50 = -9.81107 eV
polymorph S29, state S29, 50 atoms: 1 F= -.49035317E+03 E0= -.49035317E+03  d E =-.410922E-16
    E0 / atoms = -490.35317 / 50 = -9.80706 eV
polymorph S58, state S58, 25 atoms: 1 F= -.24515608E+03 E0= -.24515608E+03  d E =-.224797E-16
    E0 / atoms = -245.15608 / 25 = -9.80624 eV
polymorph F2, state F2-1, 50 atoms: 1 F= -.49029316E+03 E0= -.49029316E+03  d E =-.769625E-20
    E0 / atoms = -490.29316 / 50 = -9.80586 eV
polymorph S508, state S508, 50 atoms: 1 F= -.48896040E+03 E0= -.48896040E+03  d E =-.268656E-23
    E0 / atoms = -488.96040 / 50 = -9.77921 eV
polymorph S768, state S768, 25 atoms: 1 F= -.24437765E+03 E0= -.24437765E+03  d E =-.767458E-17
    E0 / atoms = -244.37765 / 25 = -9.77511 eV
polymorph F1, state F1-SQS, 50 atoms: 1 F= -.48716581E+03 E0= -.48716581E+03  d E =-.197805E-26
    E0 / atoms = -487.16581 / 50 = -9.74332 eV
The same for the competing phases that are in no reaction up to 1200 K:
MgO, 2 atoms: 1 F= -.15893996E+02 E0= -.15893996E+02  d E =-.308445E-42
    E0 / atoms = -15.89400 / 2 = -7.94700 eV

VASP's OSZICAR for state F1-1:
       N       E                     dE             d eps       ncg     rms          rms(c)
DAV:   1    -0.490926380443E+03   -0.49093E+03   -0.92522E+00 12432   0.308E+01    0.418E+00
DAV:   2    -0.490627099449E+03    0.29928E+00   -0.14863E+00 12856   0.163E+01    0.140E+00
DAV:   3    -0.490648798458E+03   -0.21699E-01   -0.39235E-01 12904   0.428E+00    0.117E+00
DAV:   4    -0.490652787556E+03   -0.39891E-02   -0.30365E-02 12328   0.195E+00    0.980E-01
DAV:   5    -0.490658541233E+03   -0.57537E-02   -0.32376E-02 12496   0.203E+00    0.317E-01
DAV:   6    -0.490657502507E+03    0.10387E-02   -0.88542E-03 12968   0.130E+00    0.126E-01
DAV:   7    -0.490657414666E+03    0.87842E-04   -0.14947E-03 12544   0.335E-01    0.844E-02
DAV:   8    -0.490657433932E+03   -0.19266E-04   -0.11165E-04  8032   0.134E-01    0.552E-02
DAV:   9    -0.490656944414E+03    0.48952E-03   -0.48805E-04  8472   0.300E-01    0.326E-02
DAV:  10    -0.490656900803E+03    0.43611E-04   -0.23578E-04  9032   0.106E-01    0.244E-02
DAV:  11    -0.490656902030E+03   -0.12269E-05   -0.13337E-05  4928   0.493E-02
   1 F= -.49065690E+03 E0= -.49065690E+03  d E =-.741922E-18

VASP's OUTCAR for state F1-1, positions and forces, with the atoms in the order O O O O F F F F F F F F F F F F F F F F F F F F F F F F F F F F Mg Mg Mg Mg Mg Mg Mg Mg Mg Mg Sn Sn Sn Sn Sn Sn Sn Sn:
 POSITION                                       TOTAL-FORCE (eV/Angst)
 -----------------------------------------------------------------------------------
      4.24505      7.68133     11.84609         0.004651      0.011770      0.009659
      1.53132      6.94115     11.82094        -0.002919     -0.014500      0.013350
      2.44764      2.22925      1.24260        -0.001263      0.007746      0.012160
      5.11560      2.70613      1.13085        -0.000308     -0.017119      0.015876
      1.48358      2.97790      6.60119         0.002290      0.003374     -0.003571
      4.18474      1.80549      6.64908         0.001569      0.002767      0.000939
      4.96300      4.32151      8.01401         0.001547      0.000108     -0.006581
      2.24224      0.47758      8.03783        -0.005412      0.002211     -0.005065
      1.65370      5.41127      4.94442         0.003582     -0.000442      0.002597
      4.34747      9.19143      4.94958         0.002049     -0.004681      0.002417
      3.22836      2.80066      9.06710         0.001673      0.000276     -0.005811
      5.94419      2.03467      9.07086         0.000775      0.003600     -0.005481
      4.73512      2.76307     11.61296         0.001938      0.002450      0.008245
      2.04571      2.03822     11.64058         0.003612      0.002901      0.013883
      4.67470      7.50958      1.41806        -0.005994     -0.004577     -0.005190
      2.73173      9.50673      2.66705        -0.000334      0.015887      0.005944
      1.16741      9.53554     10.54740        -0.001208     -0.022189     -0.019577
      5.09755      9.32136      7.33006         0.000202      0.000982     -0.003596
      0.63179      7.67582      3.91036         0.000120     -0.003244      0.003815
      3.37958      6.91102      3.88695        -0.004848     -0.005557      0.003620
      1.48662      0.34776      5.67531        -0.001225      0.000388     -0.002534
      4.21774      4.44344      5.63481        -0.000067      0.003752      0.000949
      2.42117      7.86884      6.36644        -0.002550     -0.002193     -0.001153
      5.12842      6.69694      6.37299        -0.001836     -0.002873     -0.003512
      4.16040      2.25183      3.69994        -0.012334      0.014275      0.001610
      1.98871      6.88859      1.36913         0.000632      0.002136      0.002152
      2.38058      5.23662      7.31288         0.001442     -0.003246     -0.004757
      3.88964      5.09155     10.52306        -0.008375      0.004541     -0.014266
      0.57593      4.74740      2.60780         0.005018      0.009116      0.001008
      5.45906      0.11372      2.32808         0.004141      0.004095      0.002616
      1.13880      4.60243     10.24656         0.011949     -0.000476     -0.002160
      3.83013      0.21547     10.25275         0.013837      0.008762      0.006670
      3.29878      6.21125      5.75182        -0.001015      0.004221     -0.000373
      0.57272      8.35351      5.76184        -0.001774     -0.001554     -0.000665
      6.01858      1.33471      7.22892        -0.000095     -0.000400      0.004297
      3.32561      3.47216      7.20040         0.002112     -0.001560      0.005023
      6.00509      4.82141      6.45145         0.000117      0.003114      0.006587
      3.30874      9.74832      6.47677         0.003082     -0.001783      0.000811
      4.93895      3.55329      9.86360        -0.002781      0.000403      0.007374
      2.23224      1.27535      9.87324        -0.004609     -0.001227      0.002503
      1.65450      6.22978      3.13706        -0.010547      0.003104     -0.002620
      4.33763      8.49809      3.07988        -0.003546      0.003818     -0.002592
      3.95249      3.83287      2.44857         0.026822     -0.029067     -0.015673
      1.48297      1.49272      3.05199         0.011843     -0.023531     -0.012905
      2.28487      6.32447      9.96730         0.002046      0.025962      0.028512
      5.00967      8.27982      9.99065        -0.008919     -0.018329      0.034930
      5.27118      6.14563     12.83082        -0.005184      0.026994     -0.027295
      2.55678      8.48548     12.88356         0.000924     -0.018417     -0.026495
      3.99995      1.20033      0.17444        -0.006071      0.024887     -0.012430
      1.28790      3.57877      0.07303        -0.014756     -0.016677     -0.013244
 -----------------------------------------------------------------------------------
    total drift:                                0.001367     -0.021053      0.010877
